# More states and competing phases in DFT: Cs7K6Rb7Tl7N9

DFT here is VASP in r²SCAN+rVV10.

CsN3, as DFT relaxed it:
I4/mcm; a 6.489, b 6.489, c 7.978, α 90.0, β 90.0, γ 90.0
Cs 4a 0.000 0.000 0.750
N 4d 0.000 0.500 0.000
N 8h 0.128 0.372 0.000
Cs has 16 N at 3.24–3.81 Å; N–N contacts of 1.18 Å.

The relaxation of CsN3 on the coarser k-mesh, printed by the script:
step   energy/eV  volume/Å³  force/(eV/Å)  pressure/GPa  cycles
   1  -108.42002    173.181        0.1907        -0.395       9
   2  -108.42877     169.74        0.1991         0.013       8
   3  -108.43089    167.985        0.0198        -0.052       9

VASP's OSZICAR for CsN3, on the final 5×5×5 k-mesh:
       N       E                     dE             d eps       ncg     rms          rms(c)
DAV:   1    -0.108435270800E+03   -0.10844E+03   -0.12732E+00  1824   0.121E+01    0.200E+00
DAV:   2    -0.108432243867E+03    0.30269E-02   -0.38416E-02  2128   0.141E+00    0.131E+00
DAV:   3    -0.108431072386E+03    0.11715E-02   -0.68563E-03  2000   0.577E-01    0.195E-01
DAV:   4    -0.108431184061E+03   -0.11168E-03   -0.12653E-03  2168   0.190E-01    0.155E-01
DAV:   5    -0.108431209418E+03   -0.25357E-04   -0.61950E-05  2144   0.533E-02    0.414E-02
DAV:   6    -0.108431213744E+03   -0.43256E-05   -0.64703E-06  1768   0.148E-02    0.124E-02
DAV:   7    -0.108431208784E+03    0.49600E-05   -0.21614E-06  1304   0.121E-02    0.137E-02
DAV:   8    -0.108431208934E+03   -0.15045E-06   -0.37775E-07  1144   0.101E-02
   1 F= -.10843121E+03 E0= -.10843121E+03  d E =-.218197E-28

RbN3, as DFT relaxed it:
I4/mcm; a 6.257, b 6.257, c 7.348, α 90.0, β 90.0, γ 90.0
Rb 4a 0.000 0.000 0.750
N 4d 0.500 0.000 0.000
N 8h 0.633 0.133 0.000
Rb has 16 N at 3.06–3.63 Å; N–N contacts of 1.18 Å.

The relaxation of RbN3 on the coarser k-mesh, printed by the script:
step  energy/eV  volume/Å³  force/(eV/Å)  pressure/GPa  cycles
   1  -87.54961        150        0.1512        -0.665       8
   2  -87.56209    147.018          0.16        -0.248      11
   3  -87.56661    143.819        0.0102        -0.011      10

VASP's OSZICAR for RbN3, on the final 5×5×5 k-mesh:
       N       E                     dE             d eps       ncg     rms          rms(c)
DAV:   1    -0.875604066971E+02   -0.87560E+02   -0.10522E+00  1832   0.120E+01    0.763E+00
DAV:   2    -0.875660992027E+02   -0.56925E-02   -0.82692E-02  2752   0.162E+00    0.138E+00
DAV:   3    -0.875665393931E+02   -0.44019E-03   -0.64932E-03  2808   0.479E-01    0.332E+00
DAV:   4    -0.875668598960E+02   -0.32050E-03   -0.33637E-03  2080   0.458E-01    0.564E-01
DAV:   5    -0.875669667207E+02   -0.10682E-03   -0.68501E-04  1952   0.215E-01    0.985E-01
DAV:   6    -0.875669777126E+02   -0.10992E-04   -0.15140E-04  2776   0.497E-02    0.234E-01
DAV:   7    -0.875669799832E+02   -0.22706E-05   -0.31458E-06  1584   0.155E-02
   1 F= -.87566980E+02 E0= -.87566980E+02  d E =-.855913E-19

KN3, as DFT relaxed it:
I4/mcm; a 6.037, b 6.037, c 6.898, α 90.0, β 90.0, γ 90.0
K 4a 0.000 0.000 0.750
N 4d 0.500 0.000 0.000
N 8h 0.638 0.138 0.000
K has 16 N at 2.91–3.48 Å; N–N contacts of 1.18 Å.

The relaxation of KN3 on the coarser k-mesh, printed by the script:
step  energy/eV  volume/Å³  force/(eV/Å)  pressure/GPa  cycles
   1  -72.20456    131.328        0.1367         -0.74       7
   2  -72.21671    128.718        0.1472         -0.25       9
   3  -72.22553    125.689        0.0021        -0.007      10

VASP's OSZICAR for KN3, on the final 5×5×6 k-mesh:
       N       E                     dE             d eps       ncg     rms          rms(c)
DAV:   1    -0.722264859186E+02   -0.72226E+02   -0.11267E+00  5016   0.127E+01    0.970E-01
DAV:   2    -0.722256061758E+02    0.87974E-03   -0.60714E-02  6712   0.240E+00    0.606E-01
DAV:   3    -0.722253899002E+02    0.21628E-03   -0.25139E-03  6016   0.490E-01    0.300E-01
DAV:   4    -0.722255303469E+02   -0.14045E-03   -0.79638E-04  6496   0.231E-01    0.136E-01
DAV:   5    -0.722255410220E+02   -0.10675E-04   -0.60000E-05  6344   0.589E-02    0.574E-02
DAV:   6    -0.722255441427E+02   -0.31208E-05   -0.67835E-06  5040   0.244E-02    0.167E-02
DAV:   7    -0.722255449578E+02   -0.81508E-06   -0.10417E-06  3904   0.139E-02
   1 F= -.72225545E+02 E0= -.72225545E+02  d E =-.229172E-11

RbN2, as DFT relaxed it:
C2/m; a 6.036, b 6.841, c 6.041, α 90.0, β 102.0, γ 90.0
Rb 4i 0.741 0.000 0.250
N 8j 0.239 0.915 0.245
Rb has 10 N at 2.84–3.08 Å; N–N contacts of 1.16 Å.

The relaxation of RbN2 on the coarser k-mesh, printed by the script:
step  energy/eV  volume/Å³  force/(eV/Å)  pressure/GPa  cycles
   1  -69.12375    130.704        0.0246        -0.922       9
   2   -69.1367    128.107         0.069        -0.482      11
   3  -69.14466    124.428        0.0088         0.044      11
   4  -69.14698    124.505        0.0079             0      10
   5  -69.15649    123.985        0.0226        -0.072      12
   6  -69.16341    123.161        0.0359        -0.172      12
   7  -69.16376    121.788        0.0261        -0.184      11
   8  -69.16507    121.997        0.0057        -0.071      10

VASP's OSZICAR for RbN2, on the final 8×8×6 k-mesh:
       N       E                     dE             d eps       ncg     rms          rms(c)
DAV:   1    -0.691768753230E+02   -0.69177E+02   -0.12165E+00  9344   0.140E+01    0.129E+00
DAV:   2    -0.691606030394E+02    0.16272E-01   -0.90467E-02 13800   0.232E+00    0.164E+00
DAV:   3    -0.691599993293E+02    0.60371E-03   -0.42601E-03 10560   0.473E-01    0.174E+00
DAV:   4    -0.691608866047E+02   -0.88728E-03   -0.44771E-04 11936   0.186E-01    0.970E-01
DAV:   5    -0.691603786359E+02    0.50797E-03   -0.30366E-03 11800   0.494E-01    0.794E-01
DAV:   6    -0.691603661449E+02    0.12491E-04   -0.14148E-04 10968   0.732E-02    0.769E-02
DAV:   7    -0.691603664190E+02   -0.27406E-06   -0.10320E-05 12256   0.193E-02
   1 F= -.69160366E+02 E0= -.69151836E+02  d E =-.170613E-01

KN2, as DFT relaxed it:
I4/mmm; a 4.040, b 4.040, c 6.545, α 90.0, β 90.0, γ 90.0
K 2b 0.500 0.500 0.000
N 4e 0.000 0.000 0.911
K has 10 N at 2.69–2.92 Å; N–N contacts of 1.17 Å.

The relaxation of KN2 on the coarser k-mesh, printed by the script:
step  energy/eV  volume/Å³  force/(eV/Å)  pressure/GPa  cycles
   1  -26.88379     56.258        0.2682        -0.861      27
   2  -26.89097      55.14        0.2933        -0.441      12
   3  -26.89664     52.926        0.0464         0.231      11
   4    -26.897      53.41        0.0012        -0.044      11

VASP's OSZICAR for KN2, on the final 10×10×10 k-mesh:
       N       E                     dE             d eps       ncg     rms          rms(c)
DAV:   1     0.191098337951E+03    0.19110E+03   -0.82645E+03  9792   0.882E+02
DAV:   2    -0.134469679165E+02   -0.20455E+03   -0.18237E+03 10808   0.333E+02
DAV:   3    -0.345151770096E+02   -0.21068E+02   -0.20471E+02 15672   0.107E+02
DAV:   4    -0.352180950024E+02   -0.70292E+00   -0.69775E+00 16072   0.227E+01
DAV:   5    -0.352302061895E+02   -0.12111E-01   -0.12098E-01 13528   0.239E+00
DAV:   6    -0.352308306371E+02   -0.62445E-03   -0.62444E-03 16616   0.536E-01    0.630E+00
DAV:   7    -0.275245892257E+02    0.77062E+01   -0.88282E-01 13776   0.987E+00    0.518E+00
DAV:   8    -0.268858969165E+02    0.63869E+00   -0.21088E+00 16400   0.101E+01    0.336E+00
DAV:   9    -0.269037336265E+02   -0.17837E-01   -0.12322E-01 14008   0.320E+00    0.202E+00
DAV:  10    -0.268971692092E+02    0.65644E-02   -0.19448E-02 14904   0.105E+00    0.622E-01
DAV:  11    -0.268986280004E+02   -0.14588E-02   -0.58833E-03 14696   0.544E-01    0.356E-01
DAV:  12    -0.268996248822E+02   -0.99688E-03   -0.13446E-03 12552   0.392E-01    0.212E-01
DAV:  13    -0.268998802131E+02   -0.25533E-03   -0.24555E-04 13808   0.139E-01    0.714E-02
DAV:  14    -0.268999818453E+02   -0.10163E-03   -0.11673E-04 15112   0.870E-02    0.385E-02
DAV:  15    -0.268999909442E+02   -0.90989E-05   -0.14686E-05 14272   0.273E-02    0.148E-02
DAV:  16    -0.268999986290E+02   -0.76848E-05   -0.20065E-05 13864   0.281E-02    0.101E-02
DAV:  17    -0.268999994170E+02   -0.78810E-06   -0.11923E-06 12696   0.759E-03
   1 F= -.26899999E+02 E0= -.26895428E+02  d E =-.914319E-02  mag=     0.4863

KTl, as DFT relaxed it:
Cmce; a 15.489, b 15.182, c 7.922, α 90.0, β 90.0, γ 90.0
K 8e 0.250 0.722 0.750
K 8d 0.680 0.500 0.000
K 8f 0.000 0.200 0.075
Tl 8f 0.000 0.538 0.777
Tl 16g 0.886 0.607 0.065
K has 14 or 15 neighbours at 3.59–4.79 Å; Tl has 9 or 10 neighbours at 3.07–4.14 Å.

The relaxation of KTl on the coarser k-mesh, printed by the script:
step   energy/eV  volume/Å³  force/(eV/Å)  pressure/GPa  cycles
   1  -732.21166    955.923        0.2417        -0.296       9
   2  -732.27296    936.929         0.251        -0.079      10
   3  -732.53755    922.724        0.1757         0.013      11
   4  -732.69428    914.951        0.0868         0.013      10
   5  -732.76881    909.447        0.0414         0.027      11
   6  -732.80642    906.624        0.0459         0.013      11
   7  -732.81487    906.245        0.0204          0.01      11
   8  -732.81533    907.837        0.0157         -0.01      13
   9  -732.75991    907.837        0.1994         0.008       9
  10  -732.77525    926.108        0.1959        -0.303      21
  11  -732.96303    924.247        0.1766        -0.188      11
  12  -733.11687    925.124        0.1033        -0.152      12
  13  -733.20451    925.128        0.0652        -0.098      12
  14  -733.25262    925.901        0.0492        -0.049      12
  15  -733.26285    927.955        0.0211        -0.013      10
  16  -733.26648    931.416        0.0169        -0.066      11

VASP's OSZICAR for KTl, on the final 3×2×2 k-mesh:
       N       E                     dE             d eps       ncg     rms          rms(c)
DAV:   1    -0.733259123244E+03   -0.73326E+03   -0.55758E+00  2568   0.160E+01    0.593E+00
DAV:   2    -0.733232642876E+03    0.26480E-01   -0.80774E-01  3304   0.575E+00    0.283E+00
DAV:   3    -0.733241656081E+03   -0.90132E-02   -0.85892E-02  3232   0.197E+00    0.104E+00
DAV:   4    -0.733244820473E+03   -0.31644E-02   -0.73776E-03  3432   0.545E-01    0.318E-01
DAV:   5    -0.733244977098E+03   -0.15662E-03   -0.90090E-04  3104   0.210E-01    0.117E-01
DAV:   6    -0.733245016530E+03   -0.39432E-04   -0.16242E-04  2992   0.800E-02    0.216E-02
DAV:   7    -0.733245035871E+03   -0.19341E-04   -0.73763E-06  1592   0.236E-02    0.946E-03
DAV:   8    -0.733245041187E+03   -0.53167E-05   -0.70298E-06  1568   0.191E-02
   1 F= -.73324504E+03 E0= -.73324504E+03  d E =-.908724E-17

RbTl, as DFT relaxed it:
Cmce; a 15.876, b 15.505, c 8.304, α 90.0, β 90.0, γ 90.0
Rb 8e 0.250 0.284 0.250
Rb 8d 0.677 0.500 0.000
Rb 8f 0.000 0.799 0.934
Tl 8f 0.000 0.454 0.203
Tl 16g 0.888 0.397 0.921
Rb has 12 or 14 neighbours at 3.72–4.76 Å; Tl has 9 or 10 neighbours at 3.07–4.27 Å.

The relaxation of RbTl on the coarser k-mesh, printed by the script:
step   energy/eV  volume/Å³  force/(eV/Å)  pressure/GPa  cycles
   1  -824.64807   1064.605        0.3359        -0.349      16
   2  -824.73319   1043.454        0.3389         -0.15      30
   3  -825.03346   1025.241        0.1702        -0.097      20
   4  -825.19795   1012.434        0.0997        -0.049      16
   5  -825.26326   1004.783        0.0528        -0.024      18
   6  -825.27211   1001.499        0.0262         0.015      20
   7  -825.29983   1001.499        0.2283         0.084      10
   8  -825.29951   1021.662        0.2307        -0.147      20
   9  -825.48663   1005.106        0.1732         0.052      20
  10  -825.58185   1015.775        0.1051        -0.016      18
  11  -825.61389    1021.98         0.031        -0.013      17

VASP's OSZICAR for RbTl, on the final 3×2×2 k-mesh:
       N       E                     dE             d eps       ncg     rms          rms(c)
DAV:   1    -0.825602222856E+03   -0.82560E+03   -0.53586E+00  2808   0.151E+01    0.223E+01
DAV:   2    -0.825596886817E+03    0.53360E-02   -0.76807E-01  3984   0.472E+00    0.209E+01
DAV:   3    -0.825749343795E+03   -0.15246E+00   -0.14588E+00  3560   0.540E+00    0.118E+02
DAV:   4    -0.825587336079E+03    0.16201E+00   -0.17922E+00  3616   0.562E+00    0.122E+01
DAV:   5    -0.825612705756E+03   -0.25370E-01   -0.17047E-01  4176   0.114E+00    0.133E+01
DAV:   6    -0.825615106372E+03   -0.24006E-02   -0.19141E-02  3672   0.622E-01    0.816E+00
DAV:   7    -0.825615104199E+03    0.21729E-05   -0.31523E-03  4072   0.180E-01    0.837E+00
DAV:   8    -0.825614464892E+03    0.63931E-03   -0.71497E-04  3440   0.897E-02    0.643E+00
DAV:   9    -0.825614757277E+03   -0.29238E-03   -0.13404E-02  3128   0.216E-01    0.530E+00
DAV:  10    -0.825614826516E+03   -0.69239E-04   -0.52291E-03  2752   0.128E-01    0.608E+00
DAV:  11    -0.825613751647E+03    0.10749E-02   -0.35188E-03  3064   0.120E-01    0.640E-01
DAV:  12    -0.825613945438E+03   -0.19379E-03   -0.15964E-03  2216   0.670E-02    0.462E-01
DAV:  13    -0.825613979811E+03   -0.34373E-04   -0.12962E-04  1784   0.309E-02    0.382E-01
DAV:  14    -0.825614003048E+03   -0.23236E-04   -0.34813E-05  1896   0.304E-02    0.597E-01
DAV:  15    -0.825614003865E+03   -0.81705E-06   -0.16087E-05  1384   0.216E-02
   1 F= -.82561400E+03 E0= -.82561400E+03  d E =-.601695E-11

Rb, as DFT relaxed it:
I4/mmm; a 5.027, b 5.027, c 7.313, α 90.0, β 90.0, γ 90.0
Rb 2a 0.000 0.000 0.000
Rb has 12 neighbours at 5.03–5.10 Å.

The relaxation of Rb on the coarser k-mesh, printed by the script:
step  energy/eV  volume/Å³  force/(eV/Å)  pressure/GPa  cycles
   1  -15.86997     95.681             0        -0.087      11
   2  -15.87074      93.78             0        -0.035      13
   3  -15.87088     92.407             0         0.006      10

VASP's OSZICAR for Rb, on the final 8×8×9 k-mesh:
       N       E                     dE             d eps       ncg     rms          rms(c)
DAV:   1    -0.158651905438E+02   -0.15865E+02   -0.22477E-01  7060   0.202E+00    0.232E+00
DAV:   2    -0.158663199349E+02   -0.11294E-02   -0.25939E-02 10628   0.635E-01    0.131E+00
DAV:   3    -0.158667714284E+02   -0.45149E-03   -0.90884E-03 10084   0.387E-01    0.419E+00
DAV:   4    -0.158665145136E+02    0.25691E-03   -0.55394E-03 10900   0.289E-01    0.119E+00
DAV:   5    -0.158668637188E+02   -0.34921E-03   -0.18498E-03  7132   0.210E-01    0.114E+00
DAV:   6    -0.158668857809E+02   -0.22062E-04   -0.41188E-04 10340   0.565E-02    0.586E-02
DAV:   7    -0.158668953632E+02   -0.95822E-05   -0.11121E-05  7348   0.151E-02    0.732E-02
DAV:   8    -0.158668951961E+02    0.16703E-06   -0.18993E-06  7700   0.669E-03
   1 F= -.15866895E+02 E0= -.15864890E+02  d E =-.401104E-02

K, as DFT relaxed it:
Fm-3m; a 6.697, b 6.697, c 6.697, α 90.0, β 90.0, γ 90.0
K 4a 0.000 0.000 0.000
K has 12 neighbours at 4.74 Å.

The relaxation of K on the coarser k-mesh, printed by the script:
step  energy/eV  volume/Å³  force/(eV/Å)  pressure/GPa  cycles
   1    -8.1457     78.046             0        -0.129       7
   2   -8.14662     76.495             0        -0.063      11
   3   -8.14689     75.098             0         0.006       9

VASP's OSZICAR for K, on the final 9×9×9 k-mesh:
       N       E                     dE             d eps       ncg     rms          rms(c)
DAV:   1    -0.815438447130E+01   -0.81544E+01   -0.25548E-01  2752   0.148E+00    0.125E+00
DAV:   2    -0.815476503387E+01   -0.38056E-03   -0.30357E-03  2928   0.263E-01    0.862E-01
DAV:   3    -0.815590840406E+01   -0.11434E-02   -0.31063E-03  2832   0.216E-01    0.848E-02
DAV:   4    -0.815576478245E+01    0.14362E-03   -0.50115E-04  2816   0.929E-02    0.208E-02
DAV:   5    -0.815576861146E+01   -0.38290E-05   -0.12721E-05  3504   0.165E-02    0.477E-03
DAV:   6    -0.815576985316E+01   -0.12417E-05   -0.18042E-06  2656   0.428E-03    0.857E-03
DAV:   7    -0.815576973556E+01    0.11760E-06   -0.21176E-08  2784   0.590E-04
   1 F= -.81557697E+01 E0= -.81531447E+01  d E =-.525016E-02
